# A comparison of methods: LiLaYGe3Se9Cl (part 1 of 2)

The nominal charges in LiLaYGe3Se9Cl are Li +1, La +3, Y +3, Ge +4, Se -2 and Cl -1.

VASP's OUTCAR for polymorph F1, relaxed in r2SCAN+D3(BJ)
  FREE ENERGIE OF THE ION-ELECTRON SYSTEM (eV)
  ---------------------------------------------------
  free  energy   TOTEN  =      -999.82790022 eV
  energy  without entropy=     -999.82790022  energy(sigma->0) =     -999.82790022
 Edisp (eV)   -7.98657
  in kB       0.17060     0.06597    -2.98162    -0.02169    -0.02334    -0.01222
  external pressure =       -0.92 kB  Pullay stress =        0.00 kB
 VOLUME and BASIS-vectors are now :
 -----------------------------------------------------------------------------
  energy-cutoff  :      600.00
  volume of cell :     1997.62
      direct lattice vectors                 reciprocal lattice vectors
    12.123203859 -0.004190963  0.002375196     0.082470663 -0.045669445 -0.000022315
     5.930247052 10.708940541  0.001373297     0.000032288  0.093362047 -0.000065334
     0.010122131  0.010761934 15.383865974    -0.000012736 -0.000001283  0.065003176
  length of vectors
    12.123204816 12.241292395 15.383873068     0.094271464  0.093362076  0.065003177

VASP's OUTCAR for polymorph F1, relaxed in r2SCAN+D4
  FREE ENERGIE OF THE ION-ELECTRON SYSTEM (eV)
  ---------------------------------------------------
  free  energy   TOTEN  =      -997.82754340 eV
  energy  without entropy=     -997.82754340  energy(sigma->0) =     -997.82754340
  Edisp (eV):   -5.92764
  in kB       0.12558     0.10283    -2.96671    -0.01167    -0.00616    -0.02667
  external pressure =       -0.91 kB  Pullay stress =        0.00 kB
 VOLUME and BASIS-vectors are now :
 -----------------------------------------------------------------------------
  energy-cutoff  :      600.00
  volume of cell :     2017.99
      direct lattice vectors                 reciprocal lattice vectors
    12.189768000  0.000118068  0.002905098     0.082036464 -0.045558280 -0.000027808
     5.966636879 10.744078902  0.001156321    -0.000000887  0.093075020 -0.000061079
     0.010838458  0.010111653 15.408344894    -0.000015467  0.000001605  0.064899907
  length of vectors
    12.189768347 12.289669989 15.408352024     0.093837834  0.093075040  0.064899909

VASP's OUTCAR for polymorph F1, relaxed in r2SCAN+rVV10
  FREE ENERGIE OF THE ION-ELECTRON SYSTEM (eV)
  ---------------------------------------------------
  free  energy   TOTEN  =      -976.71261515 eV
  energy  without entropy=     -976.71261515  energy(sigma->0) =     -976.71261515
  in kB       0.13393     0.09586    -3.20952    -0.07646     0.00562     0.01794
  external pressure =       -0.99 kB  Pullay stress =        0.00 kB
 VOLUME and BASIS-vectors are now :
 -----------------------------------------------------------------------------
  energy-cutoff  :      600.00
  volume of cell :     1998.73
      direct lattice vectors                 reciprocal lattice vectors
    12.116757025  0.037565045  0.001228635     0.082671232 -0.045447243 -0.000001472
     5.897592681 10.728071102  0.001262778    -0.000289473  0.093372542 -0.000057644
     0.005510834  0.009525812 15.402370907    -0.000006571 -0.000004030  0.064925074
  length of vectors
    12.116815318 12.242267380 15.402374838     0.094339729  0.093373008  0.064925075

VASP's OUTCAR for polymorph F2, relaxed in r2SCAN+D3(BJ)
  FREE ENERGIE OF THE ION-ELECTRON SYSTEM (eV)
  ---------------------------------------------------
  free  energy   TOTEN  =      -999.98555634 eV
  energy  without entropy=     -999.98555634  energy(sigma->0) =     -999.98555634
 Edisp (eV)   -7.99555
  in kB       0.18732     0.36349    -2.90156     0.05821     0.02797    -0.04938
  external pressure =       -0.78 kB  Pullay stress =        0.00 kB
 VOLUME and BASIS-vectors are now :
 -----------------------------------------------------------------------------
  energy-cutoff  :      600.00
  volume of cell :     1992.43
      direct lattice vectors                 reciprocal lattice vectors
    12.150777361  0.002623076  0.001523926     0.082308932 -0.044441661 -0.000608999
     5.780939355 10.706686285  0.000023683    -0.000020181  0.093410476  0.000126771
     0.102117783 -0.020765252 15.317016077    -0.000008189  0.000004277  0.065286928
  length of vectors
    12.150777740 12.167678128 15.317370555     0.093542463  0.093410564  0.065286929

VASP's OUTCAR for polymorph F2, relaxed in r2SCAN+D4
  FREE ENERGIE OF THE ION-ELECTRON SYSTEM (eV)
  ---------------------------------------------------
  free  energy   TOTEN  =      -997.99127671 eV
  energy  without entropy=     -997.99127671  energy(sigma->0) =     -997.99127671
  Edisp (eV):   -5.91661
  in kB       0.06145     0.06726    -3.11126    -0.01573     0.03129    -0.05580
  external pressure =       -0.99 kB  Pullay stress =        0.00 kB
 VOLUME and BASIS-vectors are now :
 -----------------------------------------------------------------------------
  energy-cutoff  :      600.00
  volume of cell :     2019.23
      direct lattice vectors                 reciprocal lattice vectors
    12.232505605  0.014177964  0.003120020     0.081800892 -0.044294743 -0.000597655
     5.829984419 10.766388699  0.005864995    -0.000107742  0.092939952  0.000082425
     0.104788147 -0.013484522 15.341718789    -0.000016595 -0.000026522  0.065181835
  length of vectors
    12.232514219 12.243523935 15.342082577     0.093025628  0.092940051  0.065181842

VASP's OUTCAR for polymorph F2, relaxed in r2SCAN+rVV10
  FREE ENERGIE OF THE ION-ELECTRON SYSTEM (eV)
  ---------------------------------------------------
  free  energy   TOTEN  =      -976.86092007 eV
  energy  without entropy=     -976.86092007  energy(sigma->0) =     -976.86092007
  in kB       0.13552     0.14714    -3.43343    -0.01696     0.04143    -0.08007
  external pressure =       -1.05 kB  Pullay stress =        0.00 kB
 VOLUME and BASIS-vectors are now :
 -----------------------------------------------------------------------------
  energy-cutoff  :      600.00
  volume of cell :     1995.09
      direct lattice vectors                 reciprocal lattice vectors
    12.151036435  0.031309923  0.003703670     0.082411640 -0.044225411 -0.000579352
     5.751175384 10.716948037  0.004088600    -0.000240811  0.093439323  0.000140764
     0.095582581 -0.022865920 15.341919643    -0.000019831 -0.000014225  0.065180994
  length of vectors
    12.151077338 12.162607050 15.342234427     0.093530214  0.093439739  0.065180998

VASP's OUTCAR for polymorph F3, relaxed in r2SCAN+D3(BJ)
  FREE ENERGIE OF THE ION-ELECTRON SYSTEM (eV)
  ---------------------------------------------------
  free  energy   TOTEN  =      -999.91242460 eV
  energy  without entropy=     -999.91242460  energy(sigma->0) =     -999.91242460
 Edisp (eV)   -8.03458
  in kB       0.33779     0.25032    -2.73444    -0.12557     0.04141     0.03174
  external pressure =       -0.72 kB  Pullay stress =        0.00 kB
 VOLUME and BASIS-vectors are now :
 -----------------------------------------------------------------------------
  energy-cutoff  :      600.00
  volume of cell :     1984.51
      direct lattice vectors                 reciprocal lattice vectors
    12.104619858  0.001034969 -0.008851086     0.082609609  0.043993394  0.000389490
    -5.696659984 10.697005994  0.003225131    -0.000007672  0.093479884  0.000438000
    -0.034015395 -0.071811477 15.325738936     0.000047711  0.000005736  0.065249841
  length of vectors
    12.104623138 12.119318570 15.325944926     0.093594433  0.093480910  0.065249859

VASP's OUTCAR for polymorph F3, relaxed in r2SCAN+D4
  FREE ENERGIE OF THE ION-ELECTRON SYSTEM (eV)
  ---------------------------------------------------
  free  energy   TOTEN  =      -997.89857264 eV
  energy  without entropy=     -997.89857264  energy(sigma->0) =     -997.89857264
  Edisp (eV):   -5.93404
  in kB       0.05154    -0.03649    -3.08522    -0.09174    -0.02208    -0.00302
  external pressure =       -1.02 kB  Pullay stress =        0.00 kB
 VOLUME and BASIS-vectors are now :
 -----------------------------------------------------------------------------
  energy-cutoff  :      600.00
  volume of cell :     2013.38
      direct lattice vectors                 reciprocal lattice vectors
    12.198136868 -0.014107327  0.000690027     0.082030475  0.043890307  0.000307934
    -5.754054499 10.754243105  0.002580833     0.000107584  0.093044019  0.000403637
    -0.022017625 -0.066597262 15.357469474    -0.000003704 -0.000017608  0.065114813
  length of vectors
    12.198145045 12.196839533 15.357629655     0.093034685  0.093044957  0.065114815

VASP's OUTCAR for polymorph F3, relaxed in r2SCAN+rVV10
  FREE ENERGIE OF THE ION-ELECTRON SYSTEM (eV)
  ---------------------------------------------------
  free  energy   TOTEN  =      -976.78223170 eV
  energy  without entropy=     -976.78223170  energy(sigma->0) =     -976.78223170
  in kB      -0.15474    -0.03850    -3.51954     0.01020    -0.00198    -0.04796
  external pressure =       -1.24 kB  Pullay stress =        0.00 kB
 VOLUME and BASIS-vectors are now :
 -----------------------------------------------------------------------------
  energy-cutoff  :      600.00
  volume of cell :     1992.06
      direct lattice vectors                 reciprocal lattice vectors
    12.119631140 -0.032527304  0.002466912     0.082628089  0.043742024  0.000345549
    -5.675905647 10.721709764 -0.000155417     0.000250586  0.093401369  0.000437813
    -0.026143695 -0.071891685 15.352062452    -0.000013275 -0.000006083  0.065137777
  length of vectors
    12.119675040 12.131404090 15.352253041     0.093492701  0.093402732  0.065137778

VASP's OUTCAR for polymorph S14, relaxed in r2SCAN+D3(BJ)
  FREE ENERGIE OF THE ION-ELECTRON SYSTEM (eV)
  ---------------------------------------------------
  free  energy   TOTEN  =      -999.93787629 eV
  energy  without entropy=     -999.93787629  energy(sigma->0) =     -999.93787629
 Edisp (eV)   -8.02408
  in kB       0.15523     0.22018    -2.95281     0.02747     0.02308    -0.06844
  external pressure =       -0.86 kB  Pullay stress =        0.00 kB
 VOLUME and BASIS-vectors are now :
 -----------------------------------------------------------------------------
  energy-cutoff  :      600.00
  volume of cell :     1986.98
      direct lattice vectors                 reciprocal lattice vectors
    12.117979172  0.001210875 -0.001504296     0.082526320 -0.044517208 -0.001111860
     5.761708863 10.681124169 -0.001074028    -0.000009310  0.093628163  0.000366895
     0.174393635 -0.060142058 15.352135013     0.000008086  0.000002188  0.065137437
  length of vectors
    12.117979326 12.136049757 15.353243295     0.093774259  0.093628882  0.065137437

VASP's OUTCAR for polymorph S14, relaxed in r2SCAN+D4
  FREE ENERGIE OF THE ION-ELECTRON SYSTEM (eV)
  ---------------------------------------------------
  free  energy   TOTEN  =      -997.92467838 eV
  energy  without entropy=     -997.92467838  energy(sigma->0) =     -997.92467838
  Edisp (eV):   -5.96010
  in kB       0.65123     0.66061    -2.35264     0.00605     0.02499    -0.06538
  external pressure =       -0.35 kB  Pullay stress =        0.00 kB
 VOLUME and BASIS-vectors are now :
 -----------------------------------------------------------------------------
  energy-cutoff  :      600.00
  volume of cell :     2002.73
      direct lattice vectors                 reciprocal lattice vectors
    12.164361136  0.007475795  0.001385186     0.082234788 -0.044424006 -0.001124027
     5.789275687 10.716679146  0.001817125    -0.000057406  0.093343440  0.000353253
     0.178698974 -0.058049521 15.368009858    -0.000007405 -0.000007033  0.065070294
  length of vectors
    12.164363512 12.180432185 15.369158404     0.093473612  0.093344126  0.065070295

VASP's OUTCAR for polymorph S14, relaxed in r2SCAN+rVV10
  FREE ENERGIE OF THE ION-ELECTRON SYSTEM (eV)
  ---------------------------------------------------
  free  energy   TOTEN  =      -976.81231102 eV
  energy  without entropy=     -976.81231102  energy(sigma->0) =     -976.81231102
  in kB      -0.07306    -0.01066    -3.19583     0.03259     0.00949    -0.04544
  external pressure =       -1.09 kB  Pullay stress =        0.00 kB
 VOLUME and BASIS-vectors are now :
 -----------------------------------------------------------------------------
  energy-cutoff  :      600.00
  volume of cell :     1992.43
      direct lattice vectors                 reciprocal lattice vectors
    12.131226674  0.018728296  0.004109083     0.082500758 -0.044365016 -0.001098813
     5.750445461 10.693379860  0.003769381    -0.000144619  0.093593439  0.000379184
     0.171387507 -0.062012637 15.371854549    -0.000022018 -0.000011091  0.065054160
  length of vectors
    12.131241826 12.141499497 15.372935032     0.093679438  0.093594319  0.065054165

VASP's OUTCAR for polymorph S23, relaxed in r2SCAN+D3(BJ)
  FREE ENERGIE OF THE ION-ELECTRON SYSTEM (eV)
  ---------------------------------------------------
  free  energy   TOTEN  =      -999.87346996 eV
  energy  without entropy=     -999.87346996  energy(sigma->0) =     -999.87346996
 Edisp (eV)   -8.02643
  in kB       0.38808     0.24146    -2.83842    -0.00011     0.00609     0.01727
  external pressure =       -0.74 kB  Pullay stress =        0.00 kB
 VOLUME and BASIS-vectors are now :
 -----------------------------------------------------------------------------
  energy-cutoff  :      600.00
  volume of cell :     1986.83
      direct lattice vectors                 reciprocal lattice vectors
    12.038649659  0.000701894  0.001154603     0.083063152  0.045025972  0.000178667
    -5.829312238 10.753827775 -0.002775470    -0.000005434  0.092987233  0.000129697
    -0.021406163 -0.021406056 15.346368432    -0.000006250  0.000013430  0.065162006
  length of vectors
    12.038649735 12.232158463 15.346398290     0.094482048  0.092987323  0.065162008

VASP's OUTCAR for polymorph S23, relaxed in r2SCAN+D4
  FREE ENERGIE OF THE ION-ELECTRON SYSTEM (eV)
  ---------------------------------------------------
  free  energy   TOTEN  =      -997.88298263 eV
  energy  without entropy=     -997.88298263  energy(sigma->0) =     -997.88298263
  Edisp (eV):   -5.97168
  in kB       0.37689     0.30000    -2.72129    -0.05453     0.00426     0.05935
  external pressure =       -0.68 kB  Pullay stress =        0.00 kB
 VOLUME and BASIS-vectors are now :
 -----------------------------------------------------------------------------
  energy-cutoff  :      600.00
  volume of cell :     2007.60
      direct lattice vectors                 reciprocal lattice vectors
    12.106697601 -0.009664366 -0.003349394     0.082634844  0.044953282  0.000186432
    -5.871525377 10.793242398  0.004882324     0.000074015  0.092690791  0.000082255
    -0.027269114 -0.013618298 15.370542098     0.000017983 -0.000019647  0.065059529
  length of vectors
    12.106701921 12.286940855 15.370572320     0.094070983  0.092690857  0.065059534

VASP's OUTCAR for polymorph S23, relaxed in r2SCAN+rVV10
  FREE ENERGIE OF THE ION-ELECTRON SYSTEM (eV)
  ---------------------------------------------------
  free  energy   TOTEN  =      -976.75832730 eV
  energy  without entropy=     -976.75832730  energy(sigma->0) =     -976.75832730
  in kB       0.59462     0.52453    -2.74910    -0.02892     0.00877    -0.00040
  external pressure =       -0.54 kB  Pullay stress =        0.00 kB
 VOLUME and BASIS-vectors are now :
 -----------------------------------------------------------------------------
  energy-cutoff  :      600.00
  volume of cell :     1987.13
      direct lattice vectors                 reciprocal lattice vectors
    12.034013893 -0.024333192  0.001572393     0.083188522  0.044882592  0.000192905
    -5.805958668 10.761166590  0.000400890     0.000188091  0.093028204  0.000120453
    -0.024917456 -0.019839546 15.361390477    -0.000008520 -0.000007022  0.065098251
  length of vectors
    12.034038597 12.227504349 15.361423498     0.094524148  0.093028472  0.065098252

VASP's OUTCAR for polymorph S33, relaxed in r2SCAN+D3(BJ)
  FREE ENERGIE OF THE ION-ELECTRON SYSTEM (eV)
  ---------------------------------------------------
  free  energy   TOTEN  =      -999.84744269 eV
  energy  without entropy=     -999.84744269  energy(sigma->0) =     -999.84744269
 Edisp (eV)   -8.00336
  in kB       0.09871    -0.00820    -3.10268    -0.07395    -0.00745     0.01448
  external pressure =       -1.00 kB  Pullay stress =        0.00 kB
 VOLUME and BASIS-vectors are now :
 -----------------------------------------------------------------------------
  energy-cutoff  :      600.00
  volume of cell :     1993.56
      direct lattice vectors                 reciprocal lattice vectors
    12.055654573 -0.002679108 -0.003005253     0.082938553 -0.044996063 -0.000299719
     5.851521768 10.785756775  0.000534883     0.000020525  0.092703747 -0.000307894
     0.083010096  0.050895885 15.329752313     0.000016259 -0.000012056  0.065232578
  length of vectors
    12.055655245 12.270813197 15.330061548     0.094358567  0.092704260  0.065232581

VASP's OUTCAR for polymorph S33, relaxed in r2SCAN+D4
  FREE ENERGIE OF THE ION-ELECTRON SYSTEM (eV)
  ---------------------------------------------------
  free  energy   TOTEN  =      -997.85505895 eV
  energy  without entropy=     -997.85505895  energy(sigma->0) =     -997.85505895
  Edisp (eV):   -5.94451
  in kB      -0.15703    -0.20232    -3.16941    -0.01656    -0.00186     0.01259
  external pressure =       -1.18 kB  Pullay stress =        0.00 kB
 VOLUME and BASIS-vectors are now :
 -----------------------------------------------------------------------------
  energy-cutoff  :      600.00
  volume of cell :     2018.98
      direct lattice vectors                 reciprocal lattice vectors
    12.133804401  0.004547211 -0.003775513     0.082431098 -0.044846081 -0.000291721
     5.895931996 10.837244209  0.000731240    -0.000034685  0.092293272 -0.000312161
     0.082622839  0.051972400 15.356934103     0.000020267 -0.000015420  0.065117107
  length of vectors
    12.133805841 12.337255638 15.357244307     0.093841047  0.092293806  0.065117112

VASP's OUTCAR for polymorph S33, relaxed in r2SCAN+rVV10
  FREE ENERGIE OF THE ION-ELECTRON SYSTEM (eV)
  ---------------------------------------------------
  free  energy   TOTEN  =      -976.72467595 eV
  energy  without entropy=     -976.72467595  energy(sigma->0) =     -976.72467595
  in kB       0.06255    -0.05106    -3.04565     0.00844    -0.01415    -0.06712
  external pressure =       -1.01 kB  Pullay stress =        0.00 kB
 VOLUME and BASIS-vectors are now :
 -----------------------------------------------------------------------------
  energy-cutoff  :      600.00
  volume of cell :     2000.05
      direct lattice vectors                 reciprocal lattice vectors
    12.072500731  0.046983910 -0.000251899     0.083006647 -0.044651281 -0.000318983
     5.820078820 10.819535513 -0.002797195    -0.000360463  0.092619230 -0.000313431
     0.087080267  0.052264956 15.344224355     0.000001297  0.000016151  0.065171039
  length of vectors
    12.072592160 12.285588061 15.344560458     0.094254667  0.092620462  0.065171041

VASP's OUTCAR for polymorph S19, relaxed in r2SCAN+D3(BJ)
  FREE ENERGIE OF THE ION-ELECTRON SYSTEM (eV)
  ---------------------------------------------------
  free  energy   TOTEN  =      -999.88022215 eV
  energy  without entropy=     -999.88022215  energy(sigma->0) =     -999.88022215
 Edisp (eV)   -7.99330
  in kB       0.30773     0.15078    -2.80194     0.00783     0.07347    -0.08907
  external pressure =       -0.78 kB  Pullay stress =        0.00 kB
 VOLUME and BASIS-vectors are now :
 -----------------------------------------------------------------------------
  energy-cutoff  :      600.00
  volume of cell :     1995.48
      direct lattice vectors                 reciprocal lattice vectors
    12.100379253  0.012719125 -0.001389391     0.082594135  0.045656309  0.000768404
    -5.920601813 10.710482880  0.007644193    -0.000098015  0.093311868  0.000591498
    -0.089189160 -0.097637850 15.388107243     0.000007506 -0.000042231  0.064985026
  length of vectors
    12.100386018 12.237974824 15.388675458     0.094376269  0.093313795  0.064985040

VASP's OUTCAR for polymorph S19, relaxed in r2SCAN+D4
  FREE ENERGIE OF THE ION-ELECTRON SYSTEM (eV)
  ---------------------------------------------------
  free  energy   TOTEN  =      -997.88376716 eV
  energy  without entropy=     -997.88376716  energy(sigma->0) =     -997.88376716
  Edisp (eV):   -5.92611
  in kB       0.16388    -0.00906    -2.89898     0.03722     0.08784    -0.08459
  external pressure =       -0.91 kB  Pullay stress =        0.00 kB
 VOLUME and BASIS-vectors are now :
 -----------------------------------------------------------------------------
  energy-cutoff  :      600.00
  volume of cell :     2019.35
      direct lattice vectors                 reciprocal lattice vectors
    12.174171154  0.004311388 -0.003842094     0.082125242  0.045530099  0.000792645
    -5.964229192 10.757903709  0.006740758    -0.000032721  0.092936391  0.000608931
    -0.092770404 -0.101037121 15.415510992     0.000020483 -0.000029291  0.064869659
  length of vectors
    12.174172524 12.300592161 15.416121237     0.093905130  0.092938391  0.064869669

VASP's OUTCAR for polymorph S19, relaxed in r2SCAN+rVV10
  FREE ENERGIE OF THE ION-ELECTRON SYSTEM (eV)
  ---------------------------------------------------
  free  energy   TOTEN  =      -976.76785066 eV
  energy  without entropy=     -976.76785066  energy(sigma->0) =     -976.76785066
  in kB      -0.03482    -0.25799    -3.42573     0.04545     0.08999    -0.03858
  external pressure =       -1.24 kB  Pullay stress =        0.00 kB
 VOLUME and BASIS-vectors are now :
 -----------------------------------------------------------------------------
  energy-cutoff  :      600.00
  volume of cell :     2001.90
      direct lattice vectors                 reciprocal lattice vectors
    12.103924647 -0.027392621 -0.003642295     0.082721029  0.045503087  0.000727536
    -5.909335276 10.742808394 -0.006393197     0.000211102  0.093201995  0.000579997
    -0.082911088 -0.095739870 15.414981749     0.000019633  0.000049406  0.064872367
  length of vectors
    12.103956191 12.260840773 15.415502025     0.094413076  0.093204039  0.064872389

VASP's OUTCAR for polymorph S38, relaxed in r2SCAN+D3(BJ)
  FREE ENERGIE OF THE ION-ELECTRON SYSTEM (eV)
  ---------------------------------------------------
  free  energy   TOTEN  =      -999.79270506 eV
  energy  without entropy=     -999.79270506  energy(sigma->0) =     -999.79270506
 Edisp (eV)   -8.02066
  in kB       0.45349     0.43425    -2.84252     0.01838     0.08364     0.04151
  external pressure =       -0.65 kB  Pullay stress =        0.00 kB
 VOLUME and BASIS-vectors are now :
 -----------------------------------------------------------------------------
  energy-cutoff  :      600.00
  volume of cell :     1986.94
      direct lattice vectors                 reciprocal lattice vectors
    12.129658491 -0.005659121  0.001330745     0.082421567 -0.045176988 -0.000845302
     5.827873854 10.632577175 -0.006281934     0.000043852  0.094026628  0.000149440
     0.144509445 -0.024546928 15.402370521    -0.000007103  0.000042252  0.064925205
  length of vectors
    12.129659884 12.125009299 15.403067980     0.093994625  0.094026757  0.064925219

VASP's OUTCAR for polymorph S38, relaxed in r2SCAN+D4
  FREE ENERGIE OF THE ION-ELECTRON SYSTEM (eV)
  ---------------------------------------------------
  free  energy   TOTEN  =      -997.78596489 eV
  energy  without entropy=     -997.78596489  energy(sigma->0) =     -997.78596489
  Edisp (eV):   -5.95120
  in kB      -0.06251    -0.09065    -3.03120    -0.03334     0.08373     0.07712
  external pressure =       -1.06 kB  Pullay stress =        0.00 kB
 VOLUME and BASIS-vectors are now :
 -----------------------------------------------------------------------------
  energy-cutoff  :      600.00
  volume of cell :     2007.70
      direct lattice vectors                 reciprocal lattice vectors
    12.188448163  0.002845341  0.007775554     0.082055976 -0.045053499 -0.000876739
     5.863603542 10.679398810 -0.000648975    -0.000021943  0.093650286  0.000126680
     0.153387200 -0.020831140 15.426314062    -0.000041361  0.000026649  0.064824747
  length of vectors
    12.188450975 12.183242831 15.427090688     0.093615007  0.093650374  0.064824765

VASP's OUTCAR for polymorph S38, relaxed in r2SCAN+rVV10
  FREE ENERGIE OF THE ION-ELECTRON SYSTEM (eV)
  ---------------------------------------------------
  free  energy   TOTEN  =      -976.68167254 eV
  energy  without entropy=     -976.68167254  energy(sigma->0) =     -976.68167254
  in kB       0.11194     0.16844    -2.95742    -0.01931    -0.00386     0.03732
  external pressure =       -0.89 kB  Pullay stress =        0.00 kB
 VOLUME and BASIS-vectors are now :
 -----------------------------------------------------------------------------
  energy-cutoff  :      600.00
  volume of cell :     1987.43
      direct lattice vectors                 reciprocal lattice vectors
    12.126592626  0.030425798  0.002197508     0.082576294 -0.045003770  0.000089926
     5.801520230 10.645072925  0.004141245    -0.000235879  0.094069030 -0.000778749
     0.052840526  0.127762009 15.417015308    -0.000011707 -0.000018854  0.064863594
  length of vectors
    12.126630995 12.123334182 15.417635236     0.094043563  0.094072549  0.064863598

VASP's OUTCAR for polymorph S648, relaxed in r2SCAN+D3(BJ)
  FREE ENERGIE OF THE ION-ELECTRON SYSTEM (eV)
  ---------------------------------------------------
  free  energy   TOTEN  =      -749.19400372 eV
  energy  without entropy=     -749.19400372  energy(sigma->0) =     -749.19400372
 Edisp (eV)   -6.02394
  in kB      -0.46432    -0.51863    -0.47506     0.00089     0.01333     0.01046
  external pressure =       -0.49 kB  Pullay stress =        0.00 kB
 VOLUME and BASIS-vectors are now :
 -----------------------------------------------------------------------------
  energy-cutoff  :      600.00
  volume of cell :     1468.33
      direct lattice vectors                 reciprocal lattice vectors
    11.600071040  0.000998271  0.000362242     0.086205361  0.000003398  0.032267765
    -0.002863475 12.263047599  0.006358559    -0.000008525  0.081520735  0.048332247
    -3.862176823 -6.118179627 10.318692082    -0.000003021 -0.000050235  0.096880591
  length of vectors
    11.600071089 12.263049582 12.602536968     0.092046580  0.094771496  0.096880604

VASP's OUTCAR for polymorph S648, relaxed in r2SCAN+D4
  FREE ENERGIE OF THE ION-ELECTRON SYSTEM (eV)
  ---------------------------------------------------
  free  energy   TOTEN  =      -747.76779593 eV
  energy  without entropy=     -747.76779593  energy(sigma->0) =     -747.76779593
  Edisp (eV):   -4.53720
  in kB      -0.46954    -0.59332    -0.56981     0.01132     0.01675     0.00715
  external pressure =       -0.54 kB  Pullay stress =        0.00 kB
 VOLUME and BASIS-vectors are now :
 -----------------------------------------------------------------------------
  energy-cutoff  :      600.00
  volume of cell :     1487.60
      direct lattice vectors                 reciprocal lattice vectors
    11.613202519  0.000916309  0.000029090     0.086108812 -0.000006518  0.032066417
    -0.002954496 12.331610946  0.010440481    -0.000006515  0.081051765  0.048000427
    -3.866801355 -6.148955086 10.382375763    -0.000000235 -0.000081505  0.096268710
  length of vectors
    11.613202555 12.331615720 12.671050780     0.091885704  0.094198883  0.096268744

VASP's OUTCAR for polymorph S648, relaxed in r2SCAN+rVV10
  FREE ENERGIE OF THE ION-ELECTRON SYSTEM (eV)
  ---------------------------------------------------
  free  energy   TOTEN  =      -731.84596651 eV
  energy  without entropy=     -731.84596651  energy(sigma->0) =     -731.84596651
  in kB      -0.85833    -0.75794    -0.76201     0.00310     0.01406    -0.03439
  external pressure =       -0.79 kB  Pullay stress =        0.00 kB
 VOLUME and BASIS-vectors are now :
 -----------------------------------------------------------------------------
  energy-cutoff  :      600.00
  volume of cell :     1469.96
      direct lattice vectors                 reciprocal lattice vectors
    11.613560938 -0.001291982  0.001688615     0.086101541  0.000031174  0.032299631
    -0.002556594 12.268781880 -0.005026060     0.000002037  0.081527498  0.048366073
    -3.868644864 -6.121400625 10.318604250    -0.000014089  0.000039706  0.096930605
  length of vectors
    11.613561133 12.268783176 12.606012548     0.091960549  0.094794567  0.096930614

VASP's OUTCAR for polymorph S779, relaxed in r2SCAN+D3(BJ)
  FREE ENERGIE OF THE ION-ELECTRON SYSTEM (eV)
  ---------------------------------------------------
  free  energy   TOTEN  =      -749.31100365 eV
  energy  without entropy=     -749.31100365  energy(sigma->0) =     -749.31100365
 Edisp (eV)   -6.03484
  in kB      -0.37957    -0.82188    -0.69659     0.01356    -0.07816    -0.00562
  external pressure =       -0.63 kB  Pullay stress =        0.00 kB
 VOLUME and BASIS-vectors are now :
 -----------------------------------------------------------------------------
  energy-cutoff  :      600.00
  volume of cell :     1471.73
      direct lattice vectors                 reciprocal lattice vectors
    11.612351860 -0.000328500 -0.000234320     0.086115198 -0.000004614 -0.000060581
     0.000639772 11.991958809 -0.003846179     0.000001416  0.083374231 -0.046709341
     0.007750671  5.919846966 10.566680965     0.000001910  0.000030347  0.094620093
  length of vectors
    11.612351867 11.991959443 12.111952559     0.086115220  0.095566861  0.094620098

VASP's OUTCAR for polymorph S779, relaxed in r2SCAN+D4
  FREE ENERGIE OF THE ION-ELECTRON SYSTEM (eV)
  ---------------------------------------------------
  free  energy   TOTEN  =      -747.87131796 eV
  energy  without entropy=     -747.87131796  energy(sigma->0) =     -747.87131796
  Edisp (eV):   -4.54333
  in kB      -0.26164    -0.64443    -0.53532     0.01606    -0.06190     0.02335
  external pressure =       -0.48 kB  Pullay stress =        0.00 kB
 VOLUME and BASIS-vectors are now :
 -----------------------------------------------------------------------------
  energy-cutoff  :      600.00
  volume of cell :     1489.54
      direct lattice vectors                 reciprocal lattice vectors
    11.626941110  0.003400032 -0.002416533     0.086007149 -0.000043785 -0.000039421
     0.006128324 12.049579960 -0.012931644    -0.000033903  0.082940638 -0.046425200
     0.007897970  5.947572395 10.625590853     0.000019519  0.000100931  0.094055904
  length of vectors
    11.626941859 12.049588458 12.176898650     0.086007169  0.095049723  0.094055960

VASP's OUTCAR for polymorph S779, relaxed in r2SCAN+rVV10
  FREE ENERGIE OF THE ION-ELECTRON SYSTEM (eV)
  ---------------------------------------------------
  free  energy   TOTEN  =      -731.84134020 eV
  energy  without entropy=     -731.84134020  energy(sigma->0) =     -731.84134020
  in kB      -8.45744     1.66269     1.93538     0.01742     0.17025     0.01227
  external pressure =       -1.62 kB  Pullay stress =        0.00 kB
 VOLUME and BASIS-vectors are now :
 -----------------------------------------------------------------------------
  energy-cutoff  :      600.00
  volume of cell :     1463.48
      direct lattice vectors                 reciprocal lattice vectors
    11.834691600  0.003525452 -0.000282031     0.084497336  0.000028415  0.000065077
    -0.004010970 11.897197278  0.013177255    -0.000023885  0.084000502  0.047761226
    -0.006014032 -5.906175542 10.387538260     0.000002324 -0.000106559  0.096208614
  length of vectors
    11.834692128 11.897205252 11.949221598     0.084497366  0.096629290  0.096208673

VASP's OUTCAR for polymorph S800, relaxed in r2SCAN+D3(BJ)
  FREE ENERGIE OF THE ION-ELECTRON SYSTEM (eV)
  ---------------------------------------------------
  free  energy   TOTEN  =      -749.05423122 eV
  energy  without entropy=     -749.05423122  energy(sigma->0) =     -749.05423122
 Edisp (eV)   -6.07027
  in kB      -7.91872     1.94594     2.07760     0.00145     0.03939     0.00899
  external pressure =       -1.30 kB  Pullay stress =        0.00 kB
 VOLUME and BASIS-vectors are now :
 -----------------------------------------------------------------------------
  energy-cutoff  :      600.00
  volume of cell :     1455.51
      direct lattice vectors                 reciprocal lattice vectors
    11.801677467  0.002246077  0.001396769     0.084733703  0.000013136  0.000096402
    -0.001833919 11.849597115 -0.002682112    -0.000021535  0.084401516  0.046233626
    -0.010958719 -5.702019927 10.409282808    -0.000011376  0.000021746  0.096079998
  length of vectors
    11.801677763 11.849597560 11.868711805     0.084733759  0.096234945  0.096080001

VASP's OUTCAR for polymorph S800, relaxed in r2SCAN+D4
  FREE ENERGIE OF THE ION-ELECTRON SYSTEM (eV)
  ---------------------------------------------------
  free  energy   TOTEN  =      -747.62557512 eV
  energy  without entropy=     -747.62557512  energy(sigma->0) =     -747.62557512
  Edisp (eV):   -4.56820
  in kB      -7.87544     1.73763     1.82032     0.02436     0.04804     0.01771
  external pressure =       -1.44 kB  Pullay stress =        0.00 kB
 VOLUME and BASIS-vectors are now :
 -----------------------------------------------------------------------------
  energy-cutoff  :      600.00
  volume of cell :     1474.28
      direct lattice vectors                 reciprocal lattice vectors
    11.814607874  0.002073494  0.000945075     0.084640971  0.000014309  0.000099042
    -0.002011597 11.916111463 -0.002486201    -0.000018405  0.083929578  0.045949877
    -0.011285744 -5.733841229 10.473121918    -0.000007642  0.000019923  0.095493412
  length of vectors
    11.814608093 11.916111892 11.939989334     0.084641030  0.095684720  0.095493414

VASP's OUTCAR for polymorph S800, relaxed in r2SCAN+rVV10
  FREE ENERGIE OF THE ION-ELECTRON SYSTEM (eV)
  ---------------------------------------------------
  free  energy   TOTEN  =      -731.70445352 eV
  energy  without entropy=     -731.70445352  energy(sigma->0) =     -731.70445352
  in kB      -8.40644     1.88839     1.88001     0.03601     0.02543     0.03366
  external pressure =       -1.55 kB  Pullay stress =        0.00 kB
 VOLUME and BASIS-vectors are now :
 -----------------------------------------------------------------------------
  energy-cutoff  :      600.00
  volume of cell :     1460.34
      direct lattice vectors                 reciprocal lattice vectors
    11.818465450  0.002715038 -0.000327771     0.084613345  0.000049460  0.000103747
    -0.006821409 11.860388727 -0.090953476    -0.000018187  0.084663357  0.045522662
    -0.009538914 -5.624967390 10.461348880     0.000002493  0.000736085  0.095985756
  length of vectors
    11.818465767 11.860739429 11.877717353     0.084613424  0.096125944  0.095988578

VASP's OUTCAR for polymorph S790, relaxed in r2SCAN+D3(BJ)
  FREE ENERGIE OF THE ION-ELECTRON SYSTEM (eV)
  ---------------------------------------------------
  free  energy   TOTEN  =      -749.19979256 eV
  energy  without entropy=     -749.19979256  energy(sigma->0) =     -749.19979256
 Edisp (eV)   -6.04111
  in kB      -0.79034    -0.42077    -0.43214     0.00955    -0.05924    -0.00890
  external pressure =       -0.55 kB  Pullay stress =        0.00 kB
 VOLUME and BASIS-vectors are now :
 -----------------------------------------------------------------------------
  energy-cutoff  :      600.00
  volume of cell :     1467.75
      direct lattice vectors                 reciprocal lattice vectors
    11.616676260  0.000016193  0.000746191     0.086080094  0.027713366  0.046854409
    -3.862215741 12.000796574 -0.002616122    -0.000003059  0.083336804  0.045808931
    -3.867773317 -5.787884965 10.529213351    -0.000006101  0.000018742  0.094981918
  length of vectors
    11.616676284 12.606975676 12.622345923     0.101848657  0.095097219  0.094981920

VASP's OUTCAR for polymorph S790, relaxed in r2SCAN+D4
  FREE ENERGIE OF THE ION-ELECTRON SYSTEM (eV)
  ---------------------------------------------------
  free  energy   TOTEN  =      -747.76695469 eV
  energy  without entropy=     -747.76695469  energy(sigma->0) =     -747.76695469
  Edisp (eV):   -4.54533
  in kB      -0.68860    -0.41844    -0.40694     0.02386    -0.01745     0.00209
  external pressure =       -0.50 kB  Pullay stress =        0.00 kB
 VOLUME and BASIS-vectors are now :
 -----------------------------------------------------------------------------
  energy-cutoff  :      600.00
  volume of cell :     1487.50
      direct lattice vectors                 reciprocal lattice vectors
    11.632147268  0.001596272  0.001163958     0.085960207  0.027564572  0.046571422
    -3.865726464 12.069645462 -0.008502172    -0.000015933  0.082879467  0.045561784
    -3.873334148 -5.826894913 10.598097514    -0.000009454  0.000063462  0.094387994
  length of vectors
    11.632147436 12.673604655 12.699413083     0.101576868  0.094577389  0.094388016

VASP's OUTCAR for polymorph S790, relaxed in r2SCAN+rVV10
  FREE ENERGIE OF THE ION-ELECTRON SYSTEM (eV)
  ---------------------------------------------------
  free  energy   TOTEN  =      -731.85114550 eV
  energy  without entropy=     -731.85114550  energy(sigma->0) =     -731.85114550
  in kB      -0.72947    -0.49646    -0.40544     0.02109    -0.01361     0.00418
  external pressure =       -0.54 kB  Pullay stress =        0.00 kB
 VOLUME and BASIS-vectors are now :
 -----------------------------------------------------------------------------
  energy-cutoff  :      600.00
  volume of cell :     1471.27
      direct lattice vectors                 reciprocal lattice vectors
    11.626579509 -0.001023240  0.000456242     0.086010415  0.027658103  0.046846347
    -3.864468256 12.016108537  0.000891148     0.000005527  0.083220000  0.045786139
    -3.872661603 -5.793592599 10.530789425    -0.000003727 -0.000008241  0.094953738
  length of vectors
    11.626579563 12.622241483 12.627776883     0.101771029  0.094983888  0.094953739
